# Phonons of F1-1 in DFT: YMnCNO3

Calculated with VASP (r²SCAN+rVV10) and phonopy.

## The displacements

| Run | Atom | Displacement (Å) | Energy above the undisplaced cell (meV) | Restoring force over displacement (eV/Å²) | Electronic steps |
| --- | --- | --- | --- | --- | --- |
| 1 | C 1 | 0.0005 0.0101 −0.0173 | 19.01 | 95.173 | 25 |
| 2 | C 1 | −0.0123 −0.0158 0.0000 | 2.84 | 14.127 | 25 |
| 3 | C 1 | −0.0123 0.0157 0.0000 | 2.95 | 14.735 | 23 |
| 4 | C 4 | 0.0005 0.0101 −0.0173 | 14.08 | 70.334 | 23 |
| 5 | C 4 | −0.0123 −0.0158 0.0000 | 13.09 | 64.566 | 25 |
| 6 | C 4 | −0.0123 0.0157 0.0000 | 6.27 | 31.495 | 25 |
| 7 | N 7 | 0.0005 0.0101 −0.0173 | 11.04 | 54.642 | 23 |
| 8 | N 7 | −0.0123 −0.0158 0.0000 | 1.69 | 8.754 | 25 |
| 9 | N 7 | −0.0123 0.0157 0.0000 | 1.52 | 7.642 | 25 |
| 10 | N 10 | 0.0005 0.0101 −0.0173 | 11.43 | 57.983 | 25 |
| 11 | N 10 | −0.0123 −0.0158 0.0000 | 1.83 | 8.707 | 25 |
| 12 | N 10 | −0.0123 0.0157 0.0000 | 1.83 | 9.029 | 25 |
| 13 | O 13 | 0.0005 0.0101 −0.0173 | 7.10 | 34.665 | 25 |
| 14 | O 13 | −0.0123 −0.0158 0.0000 | 3.24 | 16.246 | 25 |
| 15 | O 13 | −0.0123 0.0157 0.0000 | 1.94 | 9.575 | 25 |
| 16 | O 16 | 0.0005 0.0101 −0.0173 | 9.96 | 50.561 | 25 |
| 17 | O 16 | −0.0123 −0.0158 0.0000 | 6.56 | 32.564 | 23 |
| 18 | O 16 | −0.0123 0.0157 0.0000 | 2.47 | 12.366 | 25 |
| 19 | O 19 | 0.0005 0.0101 −0.0173 | 2.86 | 14.241 | 23 |
| 20 | O 19 | −0.0123 −0.0158 0.0000 | 9.45 | 48.482 | 25 |
| 21 | O 19 | −0.0123 0.0157 0.0000 | 1.68 | 8.352 | 23 |
| 22 | O 22 | 0.0005 0.0101 −0.0173 | 1.65 | 8.459 | 25 |
| 23 | O 22 | −0.0123 −0.0158 0.0000 | 1.56 | 7.757 | 25 |
| 24 | O 22 | −0.0123 0.0157 0.0000 | 1.74 | 8.821 | 23 |
| 25 | O 25 | 0.0005 0.0101 −0.0173 | 2.28 | 11.240 | 23 |
| 26 | O 25 | −0.0123 −0.0158 0.0000 | 3.00 | 15.047 | 23 |
| 27 | O 25 | −0.0123 0.0157 0.0000 | 2.98 | 14.711 | 25 |
| 28 | O 28 | 0.0005 0.0101 −0.0173 | 1.13 | 6.253 | 23 |
| 29 | O 28 | −0.0123 −0.0158 0.0000 | 2.18 | 10.295 | 25 |
| 30 | O 28 | −0.0123 0.0157 0.0000 | 2.41 | 12.381 | 23 |
| 31 | Mn 31 | 0.0005 0.0101 −0.0173 | 1.32 | 6.789 | 25 |
| 32 | Mn 31 | −0.0123 −0.0158 0.0000 | 1.67 | 8.521 | 25 |
| 33 | Mn 31 | −0.0123 0.0157 0.0000 | 1.95 | 10.341 | 25 |
| 34 | Mn 34 | 0.0005 0.0101 −0.0173 | 3.29 | 15.928 | 25 |
| 35 | Mn 34 | −0.0123 −0.0158 0.0000 | 2.19 | 11.620 | 25 |
| 36 | Mn 34 | −0.0123 0.0157 0.0000 | 2.22 | 10.465 | 25 |
| 37 | Y 37 | 0.0005 0.0101 −0.0173 | 1.96 | 9.681 | 25 |
| 38 | Y 37 | −0.0123 −0.0158 0.0000 | 2.76 | 13.742 | 25 |
| 39 | Y 37 | −0.0123 0.0157 0.0000 | 2.23 | 11.050 | 25 |
| 40 | Y 40 | 0.0005 0.0101 −0.0173 | 2.93 | 14.619 | 25 |
| 41 | Y 40 | −0.0123 −0.0158 0.0000 | 2.86 | 14.408 | 25 |
| 42 | Y 40 | −0.0123 0.0157 0.0000 | 3.01 | 14.918 | 25 |
| 43 | C 1 | −0.0005 −0.0101 0.0173 | 19.19 | 95.923 | 23 |
| 44 | C 1 | 0.0123 0.0158 −0.0000 | 2.82 | 14.166 | 25 |
| 45 | C 1 | 0.0123 −0.0157 −0.0000 | 2.93 | 14.680 | 25 |
| 46 | C 4 | −0.0005 −0.0101 0.0173 | 14.51 | 72.789 | 25 |
| 47 | C 4 | 0.0123 0.0158 −0.0000 | 13.40 | 68.011 | 23 |
| 48 | C 4 | 0.0123 −0.0157 −0.0000 | 6.40 | 31.805 | 25 |
| 49 | N 7 | −0.0005 −0.0101 0.0173 | 11.51 | 58.121 | 23 |
| 50 | N 7 | 0.0123 0.0158 −0.0000 | 1.72 | 8.291 | 23 |
| 51 | N 7 | 0.0123 −0.0157 −0.0000 | 1.65 | 8.218 | 25 |
| 52 | N 10 | −0.0005 −0.0101 0.0173 | 10.81 | 53.320 | 23 |
| 53 | N 10 | 0.0123 0.0158 −0.0000 | 1.70 | 8.938 | 23 |
| 54 | N 10 | 0.0123 −0.0157 −0.0000 | 1.74 | 8.853 | 25 |
| 55 | O 13 | −0.0005 −0.0101 0.0173 | 7.35 | 37.586 | 25 |
| 56 | O 13 | 0.0123 0.0158 −0.0000 | 3.31 | 16.515 | 25 |
| 57 | O 13 | 0.0123 −0.0157 −0.0000 | 1.80 | 9.106 | 25 |
| 58 | O 16 | −0.0005 −0.0101 0.0173 | 9.14 | 45.034 | 23 |
| 59 | O 16 | 0.0123 0.0158 −0.0000 | 6.92 | 34.846 | 25 |
| 60 | O 16 | 0.0123 −0.0157 −0.0000 | 2.53 | 12.648 | 23 |
| 61 | O 19 | −0.0005 −0.0101 0.0173 | 2.80 | 14.058 | 25 |
| 62 | O 19 | 0.0123 0.0158 −0.0000 | 8.76 | 42.681 | 25 |
| 63 | O 19 | 0.0123 −0.0157 −0.0000 | 1.62 | 8.133 | 25 |
| 64 | O 22 | −0.0005 −0.0101 0.0173 | 1.75 | 8.474 | 25 |
| 65 | O 22 | 0.0123 0.0158 −0.0000 | 1.49 | 7.482 | 25 |
| 66 | O 22 | 0.0123 −0.0157 −0.0000 | 1.81 | 8.921 | 25 |
| 67 | O 25 | −0.0005 −0.0101 0.0173 | 2.23 | 11.287 | 25 |
| 68 | O 25 | 0.0123 0.0158 −0.0000 | 3.01 | 14.956 | 25 |
| 69 | O 25 | 0.0123 −0.0157 −0.0000 | 2.92 | 14.809 | 25 |
| 70 | O 28 | −0.0005 −0.0101 0.0173 | 1.33 | 6.041 | 23 |
| 71 | O 28 | 0.0123 0.0158 −0.0000 | 1.99 | 10.588 | 23 |
| 72 | O 28 | 0.0123 −0.0157 −0.0000 | 2.54 | 12.373 | 25 |
| 73 | Mn 31 | −0.0005 −0.0101 0.0173 | 1.40 | 6.621 | 23 |
| 74 | Mn 31 | 0.0123 0.0158 −0.0000 | 1.80 | 8.506 | 25 |
| 75 | Mn 31 | 0.0123 −0.0157 −0.0000 | 2.00 | 9.466 | 25 |
| 76 | Mn 34 | −0.0005 −0.0101 0.0173 | 3.14 | 16.195 | 25 |
| 77 | Mn 34 | 0.0123 0.0158 −0.0000 | 2.37 | 11.377 | 25 |
| 78 | Mn 34 | 0.0123 −0.0157 −0.0000 | 2.09 | 10.808 | 25 |
| 79 | Y 37 | −0.0005 −0.0101 0.0173 | 1.93 | 9.793 | 23 |
| 80 | Y 37 | 0.0123 0.0158 −0.0000 | 2.71 | 13.593 | 25 |
| 81 | Y 37 | 0.0123 −0.0157 −0.0000 | 2.23 | 11.193 | 25 |
| 82 | Y 40 | −0.0005 −0.0101 0.0173 | 2.97 | 14.879 | 23 |
| 83 | Y 40 | 0.0123 0.0158 −0.0000 | 2.91 | 14.408 | 25 |
| 84 | Y 40 | 0.0123 −0.0157 −0.0000 | 2.95 | 14.862 | 25 |

## The run that the report quotes

```
DAV:  17    -0.520650259439E+03   -0.21889E-04   -0.24487E-03 13352   0.283E-01    0.220E-01
DAV:  18    -0.520650125368E+03    0.13407E-03   -0.76911E-04 12944   0.305E-01    0.104E-01
DAV:  19    -0.520650111525E+03    0.13843E-04   -0.21327E-04 12504   0.776E-02    0.232E-02
DAV:  20    -0.520650091088E+03    0.20437E-04   -0.54376E-05 12200   0.531E-02    0.176E-02
DAV:  21    -0.520650098573E+03   -0.74851E-05   -0.27221E-05 10696   0.253E-02    0.812E-03
DAV:  22    -0.520650101634E+03   -0.30615E-05   -0.41872E-06  6776   0.216E-02    0.547E-03
DAV:  23    -0.520650102879E+03   -0.12447E-05   -0.49259E-06  7488   0.163E-02
   1 F= -.52065010E+03 E0= -.52065010E+03  d E =-.439665E-11  mag=    29.9999
```

```
  FREE ENERGIE OF THE ION-ELECTRON SYSTEM (eV)
  ---------------------------------------------------
  free  energy   TOTEN  =      -520.65010288 eV

  energy  without entropy=     -520.65010288  energy(sigma->0) =     -520.65010288
 POSITION                                       TOTAL-FORCE (eV/Angst)
 -----------------------------------------------------------------------------------
     -6.58355      5.97807     -3.57209         0.079159     -0.092372     -2.271631
     -3.06084      5.98950     -3.59188         0.001008     -0.002289     -0.021112
     -4.79758     -0.78326     -3.58923         0.000557     -0.002316     -0.021157
     -2.42632      2.83165     -3.50123         0.007141      0.008988     -0.017812
     -9.47073      2.82890     -3.49620        -0.002477      0.005984     -0.010986
     -5.94852      2.83027     -3.49872        -0.010241     -0.007793     -0.019011
     -6.53716      5.81255     -4.79887        -0.044603      0.040526      0.977082
     -3.01495      5.81393     -4.80138         0.006135      0.000944      0.007571
     -4.75168     -0.95883     -4.79873        -0.011669      0.000143      0.007657
     -6.62338      6.09917     -2.37335        -0.039635      0.051731      1.153903
     -8.36011     -0.67359     -2.37070        -0.005042     -0.000359      0.009530
     -4.83790     -0.67221     -2.37321         0.012288      0.000530      0.009967
     -2.90432      2.82491     -4.69909         0.001614     -0.000993      0.011758
     -9.94873      2.82215     -4.69406         0.001193     -0.000664      0.009784
     -6.42653      2.82353     -4.69657         0.008357     -0.015023      0.013709
     -2.73766      1.92352     -2.65628         0.009325     -0.016525      0.009351
     -9.78208      1.92076     -2.65126        -0.009421     -0.006383      0.006968
     -6.25987      1.92214     -2.65377         0.000176      0.001912      0.002286
     -1.56064      3.74873     -3.20324        -0.002575     -0.004200      0.002819
     -8.60506      3.74597     -3.19822         0.000031     -0.000610      0.008830
     -5.08285      3.74735     -3.20073         0.005039      0.004966      0.017799
     -3.14365      0.26710     -0.03599         0.014805     -0.002100     -0.016672
    -10.18807      0.26434     -0.03097        -0.017391      0.001301     -0.024896
     -6.66586      0.26572     -0.03348         0.000341     -0.005513     -0.016890
     -6.41697      9.06708     -6.92034         0.001098      0.013032     -0.016892
     -8.15370      2.29432     -6.91769        -0.006574     -0.009896     -0.010902
     -4.63150      2.29570     -6.92021         0.009247     -0.008424     -0.010031
     -6.54481     -3.99035     -0.23554         0.003651     -0.003062     -0.010966
     -8.33029      2.78103     -0.23568        -0.009148      0.014091     -0.018390
     -4.80808      2.78241     -0.23819         0.015027      0.012370     -0.016905
     -0.88856      1.25673     -1.49494         0.001421      0.046379      0.030077
     -7.93297      1.25397     -1.48991        -0.001987      0.004144      0.010414
     -4.41077      1.25535     -1.49242        -0.018744      0.008002      0.008327
     -6.35545      7.12750     -6.36413        -0.005203     -0.037404      0.056841
     -2.83324      7.12887     -6.36664        -0.007466     -0.007178     -0.001393
     -4.56997      0.35611     -6.36399         0.008464     -0.007042     -0.000719
     -1.17493      4.15756     -5.72645         0.000335     -0.001106      0.008154
     -8.21935      4.15480     -5.72142         0.041045      0.037184      0.026622
     -4.69714      4.15618     -5.72393        -0.036382      0.033308      0.023962
     -6.60093     -1.83051     -1.04686         0.000014      0.006349      0.004640
     -3.07872     -1.82913     -1.04937        -0.036785     -0.029722      0.044341
     -4.86420      4.94225     -1.04951         0.037873     -0.030912      0.043973
 -----------------------------------------------------------------------------------
    total drift:                               -0.007024      0.000153     -0.017432
```

## Frequencies at the wave vectors that the supercell holds, in THz

(−0.333, 0.333, 0.333): 1.95 2.79 3.08 3.41 3.70 4.06 4.66 4.76 5.03 5.66 5.79 6.04 6.24 6.89 7.26 7.43 7.62 7.87 8.08 8.29 8.91 9.24 9.89 10.21 11.04 11.75 12.34 13.02 14.10 15.10 16.75 17.53 19.64 20.21 20.39 21.48 25.16 32.38 39.99 42.09 43.58 62.85
